# Phonons of AuI3 in DFT: SrCuHg3Au2I12

Calculated with VASP (r²SCAN+rVV10) and phonopy.

## The displacements

| Run | Atom | Displacement (Å) | Energy above the undisplaced cell (meV) | Restoring force over displacement (eV/Å²) | Electronic steps |
| --- | --- | --- | --- | --- | --- |
| 1 | I 1 | −0.0200 0.0000 0.0000 | 1.58 | 6.605 | 16 |
| 2 | I 1 | −0.0071 0.0000 −0.0187 | 0.28 | 1.905 | 16 |
| 3 | I 1 | 0.0000 −0.0200 0.0000 | 1.27 | 3.750 | 17 |
| 4 | I 5 | −0.0200 0.0000 0.0000 | 0.01 | 3.585 | 16 |
| 5 | I 5 | −0.0071 0.0000 −0.0187 | 0.18 | 1.616 | 17 |
| 6 | I 5 | 0.0000 −0.0200 0.0000 | 0.68 | 6.150 | 17 |
| 7 | I 9 | −0.0200 0.0000 0.0000 | 1.41 | 7.980 | 14 |
| 8 | I 9 | −0.0071 0.0000 −0.0187 | 0.08 | 2.288 | 15 |
| 9 | I 9 | 0.0000 −0.0200 0.0000 | 0.89 | 7.116 | 17 |
| 10 | I 13 | −0.0200 0.0000 0.0000 | 0.63 | 3.668 | 14 |
| 11 | I 13 | −0.0071 0.0000 −0.0187 | 0.44 | 2.024 | 16 |
| 12 | I 13 | 0.0000 −0.0200 0.0000 | 1.18 | 6.564 | 17 |
| 13 | I 17 | −0.0200 0.0000 0.0000 | 1.54 | 6.015 | 16 |
| 14 | I 17 | −0.0071 0.0000 −0.0187 | 0.52 | 1.933 | 17 |
| 15 | I 17 | 0.0000 −0.0200 0.0000 | 0.56 | 3.306 | 17 |
| 16 | I 21 | −0.0200 0.0000 0.0000 | 1.50 | 7.980 | 16 |
| 17 | I 21 | −0.0071 0.0000 −0.0187 | 0.92 | 2.706 | 16 |
| 18 | I 21 | 0.0000 −0.0200 0.0000 | 1.40 | 7.051 | 15 |
| 19 | Au 25 | −0.0200 0.0000 0.0000 | 3.24 | 14.554 | 15 |
| 20 | Au 25 | −0.0071 0.0000 −0.0187 | 0.83 | 4.176 | 14 |
| 21 | Au 25 | 0.0000 −0.0200 0.0000 | 2.82 | 14.364 | 16 |
| 22 | Au 29 | −0.0200 0.0000 0.0000 | 2.32 | 14.184 | 15 |
| 23 | Au 29 | −0.0071 0.0000 −0.0187 | 0.66 | 4.253 | 16 |
| 24 | Au 29 | 0.0000 −0.0200 0.0000 | 2.09 | 13.935 | 19 |
| 25 | I 1 | 0.0200 0.0000 −0.0000 | 1.01 | 6.180 | 14 |
| 26 | I 1 | 0.0071 0.0000 0.0187 | 0.53 | 2.039 | 17 |
| 27 | I 1 | 0.0000 0.0200 0.0000 | 0.26 | 3.770 | 14 |
| 28 | I 5 | 0.0200 0.0000 −0.0000 | 1.46 | 3.635 | 17 |
| 29 | I 5 | 0.0071 0.0000 0.0187 | 0.47 | 1.526 | 16 |
| 30 | I 5 | 0.0000 0.0200 0.0000 | 1.86 | 6.463 | 17 |
| 31 | I 9 | 0.0200 0.0000 −0.0000 | 1.74 | 7.666 | 14 |
| 32 | I 9 | 0.0071 0.0000 0.0187 | 0.87 | 2.347 | 14 |
| 33 | I 9 | 0.0000 0.0200 0.0000 | 2.04 | 7.402 | 16 |
| 34 | I 13 | 0.0200 0.0000 −0.0000 | 0.87 | 3.735 | 17 |
| 35 | I 13 | 0.0071 0.0000 0.0187 | 0.40 | 2.048 | 17 |
| 36 | I 13 | 0.0000 0.0200 0.0000 | 1.55 | 6.973 | 15 |
| 37 | I 17 | 0.0200 0.0000 −0.0000 | 0.97 | 6.406 | 14 |
| 38 | I 17 | 0.0071 0.0000 0.0187 | 0.28 | 1.929 | 16 |
| 39 | I 17 | 0.0000 0.0200 0.0000 | 0.81 | 3.419 | 14 |
| 40 | I 21 | 0.0200 0.0000 −0.0000 | 1.76 | 8.251 | 14 |
| 41 | I 21 | 0.0071 0.0000 0.0187 | 0.16 | 2.596 | 17 |
| 42 | I 21 | 0.0000 0.0200 0.0000 | 1.41 | 6.883 | 16 |
| 43 | Au 25 | 0.0200 0.0000 −0.0000 | 2.64 | 14.697 | 16 |
| 44 | Au 25 | 0.0071 0.0000 0.0187 | 0.85 | 4.125 | 16 |
| 45 | Au 25 | 0.0000 0.0200 0.0000 | 2.95 | 14.336 | 16 |
| 46 | Au 29 | 0.0200 0.0000 −0.0000 | 3.38 | 14.153 | 20 |
| 47 | Au 29 | 0.0071 0.0000 0.0187 | 1.07 | 4.280 | 14 |
| 48 | Au 29 | 0.0000 0.0200 0.0000 | 3.52 | 14.012 | 16 |

## The run that the report quotes

```
DAV:  10    -0.981293849136E+03   -0.20630E-04   -0.94858E-04  3352   0.151E-01    0.652E-02
DAV:  11    -0.981293847793E+03    0.13429E-05   -0.42763E-05  3232   0.355E-02    0.618E-02
DAV:  12    -0.981293839314E+03    0.84790E-05   -0.12322E-06  1320   0.165E-02    0.594E-02
DAV:  13    -0.981293852261E+03   -0.12948E-04   -0.86322E-06  2112   0.299E-02    0.454E-02
DAV:  14    -0.981293839291E+03    0.12971E-04   -0.26048E-05  2776   0.496E-02    0.576E-02
DAV:  15    -0.981293836823E+03    0.24674E-05   -0.10031E-05  1992   0.137E-02    0.529E-02
DAV:  16    -0.981293836654E+03    0.16931E-06   -0.29828E-06  1320   0.859E-03
   1 F= -.98129384E+03 E0= -.98129384E+03  d E =-.296453E-50
```

```
  FREE ENERGIE OF THE ION-ELECTRON SYSTEM (eV)
  ---------------------------------------------------
  free  energy   TOTEN  =      -981.29383665 eV

  energy  without entropy=     -981.29383665  energy(sigma->0) =     -981.29383665
 POSITION                                       TOTAL-FORCE (eV/Angst)
 -----------------------------------------------------------------------------------
     -0.88651    -16.86228     -2.25305         0.130807     -0.029274     -0.013535
     -4.15914     -5.87926     -1.48987        -0.014141      0.024159      0.011252
     -9.20479     -5.10377     -5.23278        -0.014014     -0.024857      0.011169
     -5.93216    -16.08679     -5.99596         0.013605     -0.024556     -0.010427
     -4.59338    -17.86578     -2.26085         0.013224      0.020332      0.007155
     -7.70702     -6.88275     -1.47203         0.037375     -0.029113     -0.005271
     -5.49792     -4.10027     -5.22498         0.036600      0.029143     -0.005176
     -2.38428    -15.08330     -6.01380        -0.037503      0.029737      0.004750
     -6.92968    -19.62781     -5.61596        -0.007387     -0.028479     -0.016855
     -8.20727     -8.64478     -5.61278         0.007574     -0.028309      0.017210
     -3.16162     -2.33824     -1.86987         0.007121      0.027953      0.017178
     -1.88403    -13.32127     -1.87305         0.038485      0.080847     -0.009343
     -7.76004     -1.41567     -5.42580        -0.005000     -0.009686      0.003411
     -7.37691    -12.39869     -5.80294         0.005010     -0.008847     -0.003756
     -2.33126    -20.55038     -2.06003         0.004005      0.007774     -0.003384
     -2.71439     -9.56736     -1.68289        -0.003919      0.007347      0.003409
     -4.16685     -0.49536     -5.64856         0.014451     -0.007019      0.000291
     -3.71535    -11.47838     -5.59022        -0.014186     -0.006507     -0.000474
     -5.92445    -21.47069     -1.83727        -0.016105      0.007584     -0.000263
     -6.37595    -10.48767     -1.89561         0.015590      0.008534      0.000699
     -3.18851    -18.83837     -6.15277        -0.007112     -0.000455      0.021994
     -4.69369     -7.85535     -5.08602         0.007090     -0.000396     -0.021596
     -6.90279     -3.12768     -1.33306         0.007305      0.000286     -0.021359
     -5.39761    -14.11070     -2.39981         0.080101     -0.046742      0.029940
     -3.18885    -15.61406     -2.19092        -0.278183      0.002645     -0.019120
     -1.83680     -4.63104     -1.55202        -0.015041     -0.002961      0.006517
     -6.88245     -6.35199     -5.29494        -0.015558      0.003057      0.006531
     -8.25450    -17.33501     -5.93381         0.016239      0.002239     -0.008965
     -4.08658    -11.79421     -1.96241        -0.034304     -0.040311     -0.003183
     -0.95907     -0.81118     -1.78050         0.028000     -0.035301      0.001195
     -6.00472    -10.17184     -5.52342         0.026260      0.035984      0.001544
     -9.13223    -21.15487     -5.70533        -0.026391      0.035190     -0.001539
 -----------------------------------------------------------------------------------
    total drift:                               -0.000084     -0.000430      0.000223
```

## Frequencies at the wave vectors that the supercell holds, in THz

Further known sources of error: the phonons' missing dipole–dipole term.
